# Excerpts of the DFT runs: PoPtO3

Calculated with VASP (r²SCAN+rVV10).

The nominal charges in PoPtO3 are Po +2, Pt +4 and O -2.

VASP, the last line of OSZICAR for every state that had DFT:
polymorph S1, state S1, 20 atoms: 1 F= -.52578247E+03 E0= -.52578247E+03  d E =-.186432E-19
    E0 / atoms = -525.78247 / 20 = -26.28912 eV
polymorph S6, state S6, 10 atoms: 1 F= -.26271565E+03 E0= -.26271565E+03  d E =-.145101E-83
    E0 / atoms = -262.71565 / 10 = -26.27156 eV
polymorph S2, state S2, 10 atoms: 1 F= -.26238061E+03 E0= -.26238055E+03  d E =-.124486E-03
    E0 / atoms = -262.38055 / 10 = -26.23806 eV

VASP's OSZICAR for state S1:
       N       E                     dE             d eps       ncg     rms          rms(c)
DAV:   1    -0.525890538598E+03   -0.52589E+03   -0.50420E+00 10626   0.165E+01    0.140E+01
DAV:   2    -0.525774870467E+03    0.11567E+00   -0.42865E-01 11104   0.556E+00    0.515E+00
DAV:   3    -0.525781626762E+03   -0.67563E-02   -0.72194E-02 11568   0.173E+00    0.164E+00
DAV:   4    -0.525782260712E+03   -0.63395E-03   -0.73178E-03 11384   0.950E-01    0.282E-01
DAV:   5    -0.525782407024E+03   -0.14631E-03   -0.74884E-04 10792   0.193E-01    0.194E-01
DAV:   6    -0.525782466262E+03   -0.59238E-04   -0.13459E-04  9944   0.785E-02    0.827E-02
DAV:   7    -0.525782473868E+03   -0.76058E-05   -0.50090E-05  8416   0.600E-02    0.130E-02
DAV:   8    -0.525782474733E+03   -0.86520E-06   -0.58040E-06  4296   0.313E-02
   1 F= -.52578247E+03 E0= -.52578247E+03  d E =-.186432E-19

VASP's OUTCAR for state S1, positions and forces, with the atoms in the order O O O O O O O O O O O O Pt Pt Pt Pt Po Po Po Po:
 POSITION                                       TOTAL-FORCE (eV/Angst)
 -----------------------------------------------------------------------------------
      1.59320      0.00000      5.95030        -0.007466     -0.000000     -0.002992
      0.69854      0.00000      1.00496         0.005847     -0.000000      0.000741
      2.99147      3.16762      3.94132         0.005628     -0.000000     -0.002580
      3.88681      3.16762      8.88686        -0.007609      0.000000     -0.002696
      3.49845      4.68845      6.54245        -0.002309      0.001286     -0.000458
      3.38103      1.64668      1.59783         0.003597     -0.001094     -0.004271
      1.08628      1.52068      3.34879        -0.002293      0.001388     -0.005193
      1.20424      4.81439      8.29373        -0.002324     -0.001123      0.000326
      1.08628      4.81456      3.34879        -0.002293     -0.001388     -0.005193
      1.20424      1.52085      8.29373        -0.002324      0.001123      0.000326
      3.49845      1.64679      6.54245        -0.002309     -0.001286     -0.000458
      3.38103      4.68856      1.59783         0.003597      0.001094     -0.004271
     -0.00254      4.75151      9.89014         0.000129     -0.001065     -0.000224
      2.29216      1.58376      4.94547         0.002562      0.001180      0.004600
     -0.00254      1.58373      9.89014         0.000129      0.001065     -0.000224
      2.29216      4.75148      4.94547         0.002562     -0.001180      0.004600
      4.21928      0.00000      2.91600         0.009069     -0.000000      0.010906
      0.36419      3.16762      6.97506         0.008238     -0.000000     -0.002859
      2.65824      0.00000      7.86023         0.005659     -0.000000      0.009978
      1.92746      3.16762      2.03049        -0.018091      0.000000     -0.000058
 -----------------------------------------------------------------------------------
    total drift:                                0.000136      0.000000      0.000081
